# Powder patterns and thermal motion: Zn4HI7, polymorph S3

DFT here is VASP in r²SCAN+rVV10.

The nominal charges in Zn4HI7 are Zn +2, H -1 and I -1.

Conventional cell of polymorph S3 at 300 K, from DFT's static cell and the learned potential's expansion by zero-point and thermal motion together
| Space group | a (Å) | b | c | α (°) | β | γ |
| --- | --- | --- | --- | --- | --- | --- |
| C2 | 14.147 | 5.201 | 22.670 | 90.0 | 102.8 | 90.0 |

Its highest X-ray peaks from 2θ = 3.1° to 70°, simulated for a wavelength of 1.5406 Å and lines 0.12° wide, each given by the reflection that adds the most at its top, and how far the learned potential's own cell would shift that
| h k l | d (Å) | 2θ (°) | Peak's height (highest = 100) | Shift in 2θ (°) |
| --- | --- | --- | --- | --- |
| 1 1 −4 | 3.803 | 23.37 | 23 | −0.07 |
| 1 1 4 | 3.519 | 25.29 | 100 | −0.02 |
| 3 1 −2 | 3.456 | 25.76 | 22 | −0.03 |
| 3 1 −3 | 3.341 | 26.66 | 70 | −0.03 |
| 2 0 −7 | 3.147 | 28.34 | 31 | 0.18 |
| 2 2 −7 | 2.005 | 45.19 | 26 | −0.20 |

Mean square displacements in S3 at 300 K, in the learned potential (Å²)
| H | Zn | I |
| --- | --- | --- |
| 0.0484 | 0.0273 | 0.0279 |

Limits and warnings
Texture, absorption, anomalous scattering and diffuse scattering are left out.
With the force constants interpolated between the supercell's own wave vectors, S3 has imaginary modes down to 0.12i THz, which are left out of any sum that meets them. At q = (−1/4, 0, 0) in the conventional cell's reciprocal axes, interpolation gives 0.12i THz, and a supercell that holds that wave vector gives 0.14 THz. So that mode is an artefact of the interpolation.
In S3 41% of the rms force at 600 K isn't harmonic, so its values at that temperature and above are rough.
No separate long-range electric term is added to the phonons, so the splitting of longitudinal from transverse optical modes is missing at Γ and rough near it.
Ordinary hydrogen gives neutrons a large incoherent background, and the deuteride's strengths would differ.
